# A search under pressure: KRbV3AgO9

DFT here is VASP in r²SCAN+rVV10.

P2 at 12 GPa, as DFT relaxed it:
Cm; a 5.365, b 5.329, c 11.298, α 90.0, β 90.6, γ 90.0
K 2a 0.516 0.500 0.999
Rb 2a 0.516 0.500 0.659
V 2a 0.986 0.500 0.173
V 2a 0.986 0.500 0.497
V 2a 0.988 0.500 0.842
Ag 2a 0.510 0.500 0.327
O 4b 0.786 0.254 0.160
O 2a 0.042 0.500 0.321
O 4b 0.786 0.253 0.480
O 2a 0.026 0.500 0.648
O 4b 0.787 0.255 0.828
O 2a 0.033 0.500 0.991
K has 12 O at 2.59–2.77 Å; Rb has 12 O at 2.63–2.83 Å; V has 5 or 6 O at 1.69–2.11 Å, not counting any longer bonds; Ag has 12 O at 2.51–2.86 Å.

VASP's OSZICAR for P2 at 12 GPa, and the stress from its OUTCAR, to which the script adds a correction for the finite basis (the Pulay stress):
       N       E                     dE             d eps       ncg     rms          rms(c)
DAV:   1    -0.181210742838E+03   -0.18121E+03   -0.10314E+01  8456   0.884E+01    0.160E+01
DAV:   2    -0.181175517000E+03    0.35226E-01   -0.30523E+01  8296   0.954E+01    0.333E+01
DAV:   3    -0.175568901422E+03    0.56066E+01   -0.48934E+01  8296   0.772E+01    0.799E+00
DAV:   4    -0.175439973316E+03    0.12893E+00   -0.21688E+00  8456   0.294E+01    0.653E+00
DAV:   5    -0.175214109007E+03    0.22586E+00   -0.44502E-01  8256   0.130E+01    0.510E+00
DAV:   6    -0.175173129434E+03    0.40980E-01   -0.19086E-01  8184   0.588E+00    0.245E+00
DAV:   7    -0.175175556637E+03   -0.24272E-02   -0.58422E-02  8880   0.504E+00    0.671E-01
DAV:   8    -0.175170471768E+03    0.50849E-02   -0.16993E-02  8632   0.287E+00    0.376E-01
DAV:   9    -0.175169153278E+03    0.13185E-02   -0.48722E-03  8392   0.148E+00    0.198E-01
DAV:  10    -0.175168969227E+03    0.18405E-03   -0.14839E-03  8912   0.521E-01    0.138E-01
DAV:  11    -0.175168980865E+03   -0.11637E-04   -0.31445E-04  8920   0.292E-01    0.537E-02
DAV:  12    -0.175168986991E+03   -0.61267E-05   -0.12486E-04  8912   0.122E-01    0.170E-02
DAV:  13    -0.175168988770E+03   -0.17792E-05   -0.28294E-05  5888   0.588E-02
   1 F= -.17516899E+03 E0= -.17516899E+03  d E =-.127826E-11
  in kB     111.08663   111.20390   111.37173     0.00000    -0.00000     0.08458
  external pressure =      111.22 kB  Pullay stress =        0.00 kB

P3 at 12 GPa, as DFT relaxed it:
P1; a 3.755, b 8.381, c 10.755, α 72.5, β 89.5, γ 89.9
K 0.534 0.002 0.198
K 0.533 0.340 0.363
Rb 0.533 0.335 0.866
Rb 0.535 0.671 0.532
V 0.060 0.673 0.799
V 0.063 0.330 0.629
V 0.061 0.994 0.964
V 0.061 0.670 0.293
V 0.059 0.334 0.131
V 0.063 0.008 0.464
Ag 0.539 0.002 0.701
Ag 0.538 0.664 0.037
O 0.511 0.677 0.776
O 0.020 0.166 0.767
O 0.020 0.516 0.941
O 0.007 0.842 0.854
O 0.022 0.497 0.691
O 0.514 0.331 0.606
O 0.021 0.852 0.607
O 0.015 0.177 0.518
O 0.511 0.995 0.940
O 0.512 0.672 0.265
O 0.019 0.175 0.271
O 0.024 0.509 0.433
O 0.021 0.838 0.352
O 0.012 0.502 0.188
O 0.511 0.337 0.110
O 0.015 0.832 0.102
O 0.020 0.161 0.026
O 0.512 0.009 0.438
K has 12 O at 2.57–2.80 Å; Rb has 12 O at 2.63–2.86 Å; V has 5 or 6 O at 1.69–2.18 Å, not counting any longer bonds; Ag has 12 O at 2.48–2.89 Å.

VASP's OSZICAR for P3 at 12 GPa, and the stress from its OUTCAR, to which the script adds a correction for the finite basis (the Pulay stress):
       N       E                     dE             d eps       ncg     rms          rms(c)
DAV:   1     0.729923010796E+04    0.72992E+04   -0.12492E+05 10336   0.224E+03
DAV:   2     0.112510040916E+04   -0.61741E+04   -0.59432E+04 12616   0.127E+03
DAV:   3    -0.222581010631E+03   -0.13477E+04   -0.12488E+04 17900   0.707E+02
DAV:   4    -0.495036649098E+03   -0.27246E+03   -0.25462E+03 18480   0.376E+02
DAV:   5    -0.544914228742E+03   -0.49878E+02   -0.47552E+02 18480   0.140E+02
DAV:   6    -0.557483765626E+03   -0.12570E+02   -0.11981E+02 18480   0.790E+01    0.638E+02
DAV:   7    -0.424198298176E+03    0.13329E+03   -0.80567E+01 16696   0.605E+01    0.235E+02
DAV:   8    -0.388654501233E+03    0.35544E+02   -0.38717E+01 17664   0.508E+01    0.125E+02
DAV:   9    -0.349099519307E+03    0.39555E+02   -0.13859E+02 17392   0.110E+02    0.333E+01
DAV:  10    -0.353238308828E+03   -0.41388E+01   -0.35715E+01 17496   0.917E+01    0.402E+01
DAV:  11    -0.352683016168E+03    0.55529E+00   -0.54760E+00 18448   0.184E+01    0.611E+01
DAV:  12    -0.350636051447E+03    0.20470E+01   -0.21238E+00 18304   0.148E+01    0.672E+01
DAV:  13    -0.350699448931E+03   -0.63397E-01   -0.38496E+00 17560   0.167E+01    0.678E+01
DAV:  14    -0.350881059137E+03   -0.18161E+00   -0.15383E+00 17520   0.952E+00    0.638E+01
DAV:  15    -0.350535403654E+03    0.34566E+00   -0.34228E-01 16584   0.100E+01    0.572E+01
DAV:  16    -0.350476135738E+03    0.59268E-01   -0.28600E-01 18280   0.360E+00    0.537E+01
DAV:  17    -0.350475718426E+03    0.41731E-03   -0.25515E-02 18480   0.170E+00    0.502E+01
DAV:  18    -0.350358500316E+03    0.11722E+00   -0.93187E-02 17912   0.565E+00    0.350E+01
DAV:  19    -0.350333572150E+03    0.24928E-01   -0.13952E-01 18024   0.339E+00    0.201E+01
DAV:  20    -0.350332397949E+03    0.11742E-02   -0.22250E-02 17472   0.141E+00    0.187E+01
DAV:  21    -0.350328199471E+03    0.41985E-02   -0.99925E-03 18304   0.932E-01    0.130E+01
DAV:  22    -0.350321825768E+03    0.63737E-02   -0.20891E-02 16808   0.125E+00    0.410E+00
DAV:  23    -0.350323670140E+03   -0.18444E-02   -0.16564E-02 17856   0.115E+00    0.518E+00
DAV:  24    -0.350322594124E+03    0.10760E-02   -0.11121E-02 17880   0.124E+00    0.175E+00
DAV:  25    -0.350322782442E+03   -0.18832E-03   -0.41950E-03 18256   0.653E-01    0.180E+00
DAV:  26    -0.350322945372E+03   -0.16293E-03   -0.22059E-03 17888   0.683E-01    0.379E-01
DAV:  27    -0.350322788432E+03    0.15694E-03   -0.92756E-04 17720   0.466E-01    0.127E+00
DAV:  28    -0.350322523187E+03    0.26524E-03   -0.70468E-04 17256   0.411E-01    0.107E+00
DAV:  29    -0.350322559588E+03   -0.36401E-04   -0.69018E-04 16456   0.262E-01    0.831E-01
DAV:  30    -0.350322409863E+03    0.14973E-03   -0.44665E-04 15912   0.360E-01    0.143E-01
DAV:  31    -0.350322403628E+03    0.62347E-05   -0.14067E-04 14904   0.105E-01    0.114E-01
DAV:  32    -0.350322401525E+03    0.21031E-05   -0.11887E-05  6272   0.521E-02
   1 F= -.35032240E+03 E0= -.35032240E+03  d E =-.520700-102
  in kB     110.64046   109.74222   110.28455     0.11750     0.20706     0.34042
  external pressure =      110.22 kB  Pullay stress =        0.00 kB

S2374 at 12 GPa, as DFT relaxed it:
Cm; a 17.712, b 5.335, c 7.504, α 90.0, β 114.5, γ 90.0
K 2a 0.337 0.000 0.331
K 2a 0.005 0.000 0.498
Rb 2a 0.172 0.500 0.165
Rb 2a 0.007 0.000 0.000
V 2a 0.329 0.500 0.054
V 2a 0.493 0.000 0.225
V 2a 0.495 0.000 0.722
V 2a 0.164 0.000 0.888
V 2a 0.163 0.000 0.398
V 2a 0.329 0.500 0.561
Ag 2a 0.337 0.000 0.826
Ag 2a 0.169 0.500 0.659
O 2a 0.178 0.000 0.186
O 2a 0.009 0.500 0.014
O 4b 0.263 0.252 0.008
O 4b 0.427 0.755 0.181
O 4b 0.097 0.247 0.357
O 4b 0.097 0.245 0.835
O 2a 0.345 0.500 0.846
O 2a 0.183 0.000 0.683
O 4b 0.428 0.757 0.675
O 4b 0.263 0.748 0.521
O 2a 0.011 0.500 0.513
O 2a 0.343 0.500 0.349
K has 12 O at 2.57–2.87 Å; Rb has 12 O at 2.63–2.81 Å; V has 6 O at 1.69–2.16 Å; Ag has 12 O at 2.49–2.83 Å.

VASP's OSZICAR for S2374 at 12 GPa, and the stress from its OUTCAR, to which the script adds a correction for the finite basis (the Pulay stress):
       N       E                     dE             d eps       ncg     rms          rms(c)
DAV:   1    -0.367850643158E+03   -0.36785E+03   -0.20555E+01 19356   0.858E+01    0.866E+01
DAV:   2    -0.478859373781E+03   -0.11101E+03   -0.58286E+02 17524   0.470E+02    0.738E+01
DAV:   3    -0.397763360063E+03    0.81096E+02   -0.27204E+02 18128   0.200E+02    0.503E+01
DAV:   4    -0.368884203901E+03    0.28879E+02   -0.26226E+01 18981   0.649E+01    0.411E+01
DAV:   5    -0.353367721817E+03    0.15516E+02   -0.37139E+01 19028   0.673E+01    0.262E+01
DAV:   6    -0.352232701703E+03    0.11350E+01   -0.21712E+01 18644   0.704E+01    0.172E+01
DAV:   7    -0.351473740703E+03    0.75896E+00   -0.13601E+01 19364   0.527E+01    0.110E+01
DAV:   8    -0.351162627972E+03    0.31111E+00   -0.20851E+00 19724   0.218E+01    0.940E+00
DAV:   9    -0.350313826790E+03    0.84880E+00   -0.36515E+00 18500   0.248E+01    0.403E+00
DAV:  10    -0.350351710568E+03   -0.37884E-01   -0.90336E-01 19844   0.100E+01    0.283E+00
DAV:  11    -0.350258071044E+03    0.93640E-01   -0.16805E-01 18364   0.779E+00    0.815E-01
DAV:  12    -0.350278603008E+03   -0.20532E-01   -0.93469E-02 20316   0.357E+00    0.127E+00
DAV:  13    -0.350264931374E+03    0.13672E-01   -0.46599E-02 19516   0.382E+00    0.338E-01
DAV:  14    -0.350265609703E+03   -0.67833E-03   -0.15539E-02 20460   0.115E+00    0.316E-01
DAV:  15    -0.350266304804E+03   -0.69510E-03   -0.31207E-03 20164   0.769E-01    0.242E-01
DAV:  16    -0.350265850802E+03    0.45400E-03   -0.11081E-03 20316   0.407E-01    0.181E-01
DAV:  17    -0.350265312716E+03    0.53809E-03   -0.12184E-03 20276   0.556E-01    0.114E-01
DAV:  18    -0.350265379198E+03   -0.66482E-04   -0.48467E-04 19828   0.312E-01    0.115E-01
DAV:  19    -0.350265252486E+03    0.12671E-03   -0.31523E-04 18756   0.298E-01    0.176E-02
DAV:  20    -0.350265263868E+03   -0.11381E-04   -0.14313E-04 16836   0.902E-02    0.355E-02
DAV:  21    -0.350265269927E+03   -0.60594E-05   -0.25463E-05  8468   0.700E-02
   1 F= -.35026527E+03 E0= -.35026527E+03  d E =-.341267E-62
  in kB     111.87780   111.18923   112.34107    -0.00000     0.00000    -0.44193
  external pressure =      111.80 kB  Pullay stress =        0.00 kB

KV2AgO6 at 12 GPa, as DFT relaxed it:
Fmm2; a 10.592, b 10.595, c 7.414, α 90.0, β 90.0, γ 90.0
K 8b 0.250 0.250 0.574
V 8d 0.224 0.000 0.310
V 8c 0.000 0.276 0.309
Ag 4a 0.000 0.000 0.574
Ag 4a 0.000 0.000 0.071
O 16e 0.877 0.376 0.834
O 16e 0.124 0.123 0.828
O 8c 0.000 0.248 0.082
O 8d 0.745 0.000 0.582
K has 12 O at 2.60–2.70 Å; V has 6 O at 1.70–2.08 Å; Ag has 12 O at 2.57–2.70 Å.

VASP's OSZICAR for KV2AgO6 at 12 GPa, and the stress from its OUTCAR, to which the script adds a correction for the finite basis (the Pulay stress):
       N       E                     dE             d eps       ncg     rms          rms(c)
DAV:   1    -0.230219141262E+03   -0.23022E+03   -0.52307E+00 11188   0.423E+01    0.854E+00
DAV:   2    -0.230551854971E+03   -0.33271E+00   -0.39716E+00 11436   0.518E+01    0.126E+01
DAV:   3    -0.228794644694E+03    0.17572E+01   -0.17375E+00 10532   0.416E+01    0.188E+00
DAV:   4    -0.228772900659E+03    0.21744E-01   -0.24307E-01 11884   0.497E+00    0.122E+00
DAV:   5    -0.228761485558E+03    0.11415E-01   -0.43008E-02 11676   0.397E+00    0.521E-01
DAV:   6    -0.228759910587E+03    0.15750E-02   -0.11520E-02 11204   0.205E+00    0.257E-01
DAV:   7    -0.228759891424E+03    0.19163E-04   -0.17328E-03 12388   0.450E-01    0.844E-02
DAV:   8    -0.228759903940E+03   -0.12516E-04   -0.33299E-04 11692   0.328E-01    0.554E-02
DAV:   9    -0.228759876717E+03    0.27223E-04   -0.85543E-05 10380   0.203E-01    0.250E-02
DAV:  10    -0.228759876877E+03   -0.15941E-06   -0.76592E-06  5300   0.474E-02
   1 F= -.22875988E+03 E0= -.22875988E+03  d E =-.183923E-40
  in kB     109.27019   109.29893   109.43886    -0.00000    -0.00000    -0.00000
  external pressure =      109.34 kB  Pullay stress =        0.00 kB

RbVO3 at 12 GPa, as DFT relaxed it:
Cmc21; a 6.870, b 8.541, c 8.319, α 90.0, β 90.0, γ 90.0
Rb 8b 0.769 0.991 0.242
V 4a 0.500 0.790 0.962
V 4a 0.500 0.247 0.978
O 4a 0.500 0.437 0.998
O 8b 0.231 0.783 0.517
O 4a 0.500 0.017 0.498
O 4a 0.500 0.232 0.782
O 4a 0.500 0.773 0.762
Rb has 11 O at 2.62–3.01 Å; V has 4 O at 1.63–1.90 Å.

VASP's OSZICAR for RbVO3 at 12 GPa, and the stress from its OUTCAR, to which the script adds a correction for the finite basis (the Pulay stress):
       N       E                     dE             d eps       ncg     rms          rms(c)
DAV:   1    -0.366899639343E+03   -0.36690E+03   -0.29957E+02  7560   0.467E+02    0.975E+01
DAV:   2    -0.241973173285E+03    0.12493E+03   -0.19254E+02  6639   0.199E+02    0.487E+01
DAV:   3    -0.250199461423E+03   -0.82263E+01   -0.69201E+01  7024   0.105E+02    0.342E+01
DAV:   4    -0.246478050219E+03    0.37214E+01   -0.12656E+01  7232   0.947E+01    0.274E+01
DAV:   5    -0.245116142211E+03    0.13619E+01   -0.38934E+00  7112   0.435E+01    0.799E+00
DAV:   6    -0.244972479444E+03    0.14366E+00   -0.15770E+00  7272   0.306E+01    0.508E+00
DAV:   7    -0.244908720679E+03    0.63759E-01   -0.83516E-01  7352   0.199E+01    0.480E+00
DAV:   8    -0.244731687775E+03    0.17703E+00   -0.15791E-01  7392   0.767E+00    0.272E+00
DAV:   9    -0.244715074282E+03    0.16613E-01   -0.32735E-02  7560   0.209E+00    0.137E+00
DAV:  10    -0.244696269281E+03    0.18805E-01   -0.39106E-02  7544   0.350E+00    0.492E-01
DAV:  11    -0.244697878818E+03   -0.16095E-02   -0.99943E-03  7552   0.178E+00    0.607E-01
DAV:  12    -0.244696450226E+03    0.14286E-02   -0.20049E-03  7536   0.961E-01    0.480E-01
DAV:  13    -0.244697373386E+03   -0.92316E-03   -0.13632E-03  7560   0.821E-01    0.623E-01
DAV:  14    -0.244696477354E+03    0.89603E-03   -0.98209E-04  7488   0.684E-01    0.146E-01
DAV:  15    -0.244696534100E+03   -0.56746E-04   -0.42090E-04  7520   0.148E-01    0.127E-01
DAV:  16    -0.244696558209E+03   -0.24109E-04   -0.11590E-04  6360   0.108E-01    0.134E-01
DAV:  17    -0.244696576415E+03   -0.18206E-04   -0.20626E-05  3648   0.557E-02    0.685E-02
DAV:  18    -0.244696534230E+03    0.42185E-04   -0.37992E-05  5032   0.161E-01    0.579E-02
DAV:  19    -0.244696535002E+03   -0.77234E-06   -0.14890E-05  2904   0.439E-02
   1 F= -.24469654E+03 E0= -.24469654E+03  d E =-.165684E-15
  in kB     112.75741   112.95215   112.91160    -0.00000     0.00000     0.00000
  external pressure =      112.87 kB  Pullay stress =        0.00 kB
